# Phonons of SbO2 in DFT: Mn3VSb3O13

Calculated with VASP (r²SCAN+rVV10) and phonopy.

## The displacements

| Run | Atom | Displacement (Å) | Energy above the undisplaced cell (meV) | Restoring force over displacement (eV/Å²) | Electronic steps |
| --- | --- | --- | --- | --- | --- |
| 1 | Sb 1 | 0.0093 −0.0144 0.0103 | 5.19 | 17.455 | 12 |
| 2 | Sb 1 | 0.0050 0.0000 −0.0194 | 3.97 | 13.011 | 13 |
| 3 | Sb 13 | 0.0093 −0.0144 0.0103 | 7.48 | 30.559 | 12 |
| 4 | Sb 13 | −0.0093 −0.0144 −0.0103 | 8.45 | 35.550 | 12 |
| 5 | Sb 13 | 0.0050 0.0000 −0.0194 | 8.66 | 36.395 | 12 |
| 6 | O 25 | 0.0093 −0.0144 0.0103 | 6.94 | 22.855 | 12 |
| 7 | O 25 | −0.0093 −0.0144 −0.0103 | 2.63 | 5.468 | 12 |
| 8 | O 25 | 0.0050 0.0000 −0.0194 | 3.51 | 10.740 | 12 |
| 9 | O 49 | 0.0093 −0.0144 0.0103 | 4.14 | 19.264 | 12 |
| 10 | O 49 | −0.0093 −0.0144 −0.0103 | 4.48 | 9.872 | 12 |
| 11 | O 49 | 0.0050 0.0000 −0.0194 | 6.51 | 19.138 | 12 |
| 12 | Sb 1 | −0.0093 0.0144 −0.0103 | 4.27 | 16.158 | 12 |
| 13 | O 25 | −0.0093 0.0144 −0.0103 | 4.82 | 22.242 | 12 |
| 14 | O 25 | 0.0093 0.0144 0.0103 | 2.32 | 5.612 | 12 |
| 15 | O 25 | −0.0050 0.0000 0.0194 | 3.47 | 10.419 | 12 |
| 16 | O 49 | −0.0093 0.0144 −0.0103 | 6.44 | 19.923 | 12 |
| 17 | O 49 | 0.0093 0.0144 0.0103 | 2.22 | 9.881 | 12 |
| 18 | O 49 | −0.0050 0.0000 0.0194 | 3.76 | 18.482 | 12 |
| 19 | Sb 1 | −0.0050 0.0000 0.0194 | 3.97 | 13.017 | 12 |
| 20 | Sb 13 | −0.0093 0.0144 −0.0103 | 7.49 | 30.554 | 11 |
| 21 | Sb 13 | 0.0093 0.0144 0.0103 | 8.45 | 35.526 | 12 |
| 22 | Sb 13 | −0.0050 0.0000 0.0194 | 8.66 | 36.419 | 14 |

## The run that the report quotes

```
DAV:   8    -0.997558205341E+03   -0.69051E-05   -0.13151E-03  1504   0.445E-01    0.728E-02
DAV:   9    -0.997558186825E+03    0.18516E-04   -0.28652E-04  1504   0.200E-01    0.310E-02
DAV:  10    -0.997558156551E+03    0.30273E-04   -0.11500E-04  1248   0.143E-01    0.121E-02
DAV:  11    -0.997558148786E+03    0.77652E-05   -0.42937E-05   888   0.978E-02    0.103E-02
DAV:  12    -0.997558146123E+03    0.26630E-05   -0.69470E-06   736   0.433E-02    0.736E-03
DAV:  13    -0.997558143953E+03    0.21704E-05   -0.16129E-06   608   0.387E-02    0.422E-03
DAV:  14    -0.997558142701E+03    0.12519E-05   -0.23805E-06   624   0.240E-02
   1 F= -.99755814E+03 E0= -.99755814E+03  d E =-.195996E-15
```

```
  FREE ENERGIE OF THE ION-ELECTRON SYSTEM (eV)
  ---------------------------------------------------
  free  energy   TOTEN  =      -997.55814270 eV

  energy  without entropy=     -997.55814270  energy(sigma->0) =     -997.55814270
 POSITION                                       TOTAL-FORCE (eV/Angst)
 -----------------------------------------------------------------------------------
      0.17357     -6.84776     -5.02679        -0.066241      0.039385      0.028132
      0.17357     -1.99710     -5.02679        -0.036129      0.045593     -0.007588
      0.17357    -11.69842     -5.02679        -0.039582      0.045495     -0.013908
      1.52443     -6.84776    -10.23339        -0.033103      0.041800     -0.017164
      1.52443     -1.99710    -10.23339        -0.038561      0.037436     -0.007669
      1.52443    -11.69842    -10.23339        -0.033683      0.033473     -0.005068
      3.20357    -11.69842     -7.98971         0.057182      0.037284      0.001204
      3.20357     -6.84775     -7.98971         0.043590      0.039302      0.004327
      3.20357     -1.99709     -7.98971         0.048151      0.048038      0.004538
      1.85272    -11.69842     -2.78311         0.017148      0.047954      0.002122
      1.85272     -6.84775     -2.78311         0.033431      0.043597      0.014774
      1.85272     -1.99709     -2.78311         0.018238      0.022003      0.000973
      2.52814    -12.55489     -5.38641         0.040574     -0.038474      0.002420
      2.52814     -7.70423     -5.38641         0.040784     -0.047054      0.014050
      2.52814     -2.85357     -5.38641         0.035056     -0.042770      0.011216
      1.17729    -12.55489     -0.17981         0.008867     -0.041814      0.047320
      1.17729     -7.70423     -0.17981         0.034000     -0.034720      0.005429
      1.17729     -2.85357     -0.17981         0.038473     -0.034910      0.012133
     -0.50186     -7.70424     -2.42349        -0.055590     -0.033831     -0.015612
     -0.50186     -2.85357     -2.42349        -0.054062     -0.060596     -0.017200
     -0.50186    -12.55490     -2.42349        -0.038936     -0.038469     -0.003426
      0.84900     -7.70424     -7.63009        -0.015173     -0.044719     -0.016947
      0.84900     -2.85357     -7.63009        -0.024427     -0.033521     -0.013195
      0.84900    -12.55490     -7.63009        -0.029276     -0.042774     -0.013545
      0.61380     -4.57108    -11.28592         0.036612      0.003932      0.054257
      5.31055     -6.99641     -6.10504         0.033861      0.000911      0.078766
      0.61380     -9.42174    -11.28592         0.034638      0.004457      0.072436
     -0.73705     -4.57108     -6.07932        -0.020830     -0.084715      0.157575
      3.95969     -6.99641     -0.89844         0.032855      0.002200      0.075477
     -0.73705     -9.42174     -6.07932         0.034191     -0.020771      0.091814
     -0.58255     -6.99642    -12.11806        -0.024454      0.000439     -0.096475
      4.11420     -9.42175     -6.93718        -0.030988     -0.003664     -0.081604
      4.11420     -4.57109     -6.93718        -0.030972      0.003073     -0.077249
     -1.93341     -6.99642     -6.91146        -0.020643      0.062677      0.085008
      2.76334     -9.42175     -1.73058        -0.040593      0.015822     -0.071606
      2.76334     -4.57109     -1.73058        -0.035468     -0.002442     -0.077830
     -2.60883     -7.55558     -4.30816        -0.091807     -0.094314      0.006024
      2.08791     -9.98091      0.87272        -0.032407     -0.022388     -0.062399
      2.08791     -5.13025      0.87272        -0.033339      0.000639     -0.078833
     -1.25798     -7.55558     -9.51476        -0.029637      0.002286     -0.100160
      3.43877     -9.98091     -4.33388        -0.031762      0.002566     -0.081905
      3.43877     -5.13025     -4.33388        -0.032538     -0.001153     -0.075594
     -1.41248     -5.13024     -3.47602         0.048982      0.073320      0.257522
      3.28426     -7.55557      1.70486         0.031573     -0.004211      0.076274
     -1.41248     -9.98090     -3.47602         0.026270      0.013920      0.082955
     -0.06162     -5.13024     -8.68262         0.042185     -0.001461      0.058237
      4.63512     -7.55557     -3.50174         0.035932      0.001492      0.077522
     -0.06162     -9.98090     -8.68262         0.035695     -0.005232      0.072555
      1.68857    -11.07564     -6.50825        -0.011754      0.031143      0.012710
      1.68857     -6.22497     -6.50825        -0.041784      0.034016      0.000504
      1.68857     -1.37431     -6.50825        -0.011011      0.023428      0.005860
      0.33771    -11.07564     -1.30165         0.013763      0.026854     -0.020615
      0.33771     -6.22497     -1.30165         0.020031      0.018953      0.019700
      0.33771     -1.37431     -1.30165         0.019531      0.039914     -0.015196
      2.36400    -13.17768     -9.11155        -0.042809     -0.019132      0.001467
      2.36400     -8.32702     -9.11155        -0.011195     -0.021404      0.013909
      2.36400     -3.47635     -9.11155        -0.009789     -0.031180      0.006208
      1.01314    -13.17768     -3.90495         0.020139     -0.034480      0.020796
      1.01314     -8.32702     -3.90495         0.013584     -0.023856     -0.019763
      1.01314     -3.47635     -3.90495         0.017851     -0.013993     -0.016087
     -1.67797     -6.06333     -5.17438         0.209757      0.000607     -0.698084
      3.02380     -8.48866     -0.01286         0.014333      0.001405     -0.013964
      3.02380     -3.63800     -0.01286         0.012950      0.001373     -0.014467
     -0.32209     -6.06333    -10.40034        -0.011775     -0.004961      0.036917
      4.37466     -8.48866     -5.21946        -0.006828     -0.000473      0.005199
      4.37466     -3.63800     -5.21946        -0.006608      0.000013      0.005386
     -2.34837     -8.48866     -2.59044        -0.006349     -0.051478      0.054963
     -2.34837     -3.63800     -2.59044        -0.029030      0.071108      0.049089
      2.34837     -6.06333      2.59044        -0.003347     -0.001384      0.000963
     -0.99752     -8.48866     -7.79704        -0.028890      0.070550      0.048504
     -0.99752     -3.63800     -7.79704        -0.006281     -0.050584      0.054925
      3.69923     -6.06333     -2.61616        -0.002576     -0.001533      0.000994
 -----------------------------------------------------------------------------------
    total drift:                               -0.002575      0.001080     -0.002602
```

## Frequencies at the wave vectors that the supercell holds, in THz

(0.333, 0.000, 0.333): 2.24 2.83 2.88 3.48 4.16 4.21 4.77 4.92 5.43 5.53 6.74 6.80 7.44 7.70 8.09 8.16 8.67 9.17 9.53 10.01 10.97 12.18 13.10 13.33 13.95 14.15 14.55 15.12 17.98 19.03 19.38 20.24 20.73 21.53 23.50 24.14

(0.333, 0.500, −0.167): 2.37 2.37 2.87 2.87 4.19 4.19 5.31 5.31 6.19 6.19 6.75 6.75 7.04 7.04 8.21 8.21 9.44 9.44 9.92 9.92 12.22 12.22 12.69 12.69 14.02 14.02 15.33 15.33 18.03 18.03 20.33 20.33 21.41 21.41 23.49 23.49

(0.000, 0.500, 0.500): 2.68 2.68 3.57 3.57 4.46 4.46 4.75 4.75 5.94 5.94 6.65 6.65 7.20 7.20 8.48 8.48 9.17 9.17 9.74 9.74 12.08 12.08 12.63 12.63 13.55 13.55 15.87 15.87 18.02 18.02 20.24 20.24 21.30 21.30 23.75 23.75

Further known sources of error: the mesh of k-points or wave vectors.
